# A search for the easiest hydrolysis for S8: In4TeCl16

Its self-consistent runs, the preliminary ones and those for corrections included. Energies and band edges depend on the cutoff and k-points, and different programs and functionals share no zero
| Program | Functional | Cutoff (eV) | Cell | Å³/atom | k-points | Energy (eV) | Pressure (GPa) | Largest force (eV/Å) |
| --- | --- | --- | --- | --- | --- | --- | --- | --- |
| VASP | r2scan+rvv10 (spin) | 500 | In2Cl6 | 28.165 | 10 | −90.39908 |  | 0.0186 |
| VASP | r2scan+rvv10 | 600 | In2Cl6 | 26.297 | 7 | −90.45019 | −0.010 | 0.0026 |
| VASP | r2scan+rvv10 | 600 | In2Cl6 | 26.297 | 33 | −90.45183 | 0.076 | 0.0034 |
| VASP | r2scan+rvv10 (spin) | 500 | Te8Cl32 | 33.565 | 4 | −416.43815 |  | 0.1289 |
| VASP | r2scan+rvv10 | 600 | Te8Cl32 | 29.219 | 2 | −417.06183 | −0.003 | 0.0088 |
| VASP | r2scan+rvv10 | 600 | Te8Cl32 | 29.219 | 8 | −417.07422 | 0.060 | 0.0093 |
| VASP | r2scan+rvv10 | 600 | O1H2 | 650.000 | 1 | −15.06425 | −0.002 | 0.0013 |
| VASP | r2scan+rvv10 | 600 | O1H2 | 650.000 | 1 | −15.06427 | −0.002 | 0.0012 |
| VASP | r2scan+rvv10 | 600 | Cl1H1 | 975.000 | 1 | −10.09776 | −0.000 | 0.0006 |
| VASP | r2scan+rvv10 | 600 | Cl1H1 | 975.000 | 1 | −10.09773 | −0.000 | 0.0006 |
| VASP | r2scan+rvv10 (spin) | 500 | In4H12O12 | 9.056 | 6 | −238.44565 |  | 0.1404 |
| VASP | r2scan+rvv10 | 600 | In4H12O12 | 8.924 | 6 | −238.50581 | 0.041 | 0.0223 |
| VASP | r2scan+rvv10 | 600 | In4H12O12 | 8.924 | 23 | −238.50640 | 0.025 | 0.0239 |
| VASP | r2scan+rvv10 (spin) | 500 | H8Te4O12 | 11.762 | 9 | −222.90366 |  | 0.4091 |
| VASP | r2scan+rvv10 | 600 | H8Te4O12 | 10.207 | 6 | −223.33015 | 1.465 | 0.2240 |
| VASP | r2scan+rvv10 | 600 | H8Te4O12 | 10.789 | 8 | −223.51349 | −0.093 | 0.0357 |
| VASP | r2scan+rvv10 | 600 | H8Te4O12 | 10.789 | 24 | −223.51333 | −0.163 | 0.0358 |
